# Local structure and the atoms' vibrations: KSe5Br3N4O3, polymorph S4

The nominal charges in KSe5Br3N4O3 are K +1, Se +4, Br -1, N -3 and O -2.

Local structure and the atoms' vibrations of polymorph S4: near contacts, from the learned potential's harmonic phonons
| Pair | Contacts in the primitive cell | Mean length (Å) | Static variance (Å²) | Thermal σ² at 20 K (Å²) | At 300 K | Range of lengths (Å) | Range of σ² at 300 K |
| --- | --- | --- | --- | --- | --- | --- | --- |
| N–N | 4 | 1.098 | 0.0000 | 0.0010 | 0.0010 | 1.097 to 1.098 | 0.0010 to 0.0010 |
| K–N | 3 | 3.206 | 0.0064 | 0.0150 | 0.0961 | 3.094 to 3.274 | 0.0555 to 0.1412 |
| K–O from 2.67 Å | 6 | 2.739 | 0.0043 | 0.0072 | 0.0229 | 2.671 to 2.868 | 0.0163 to 0.0342 |
| K–O from 3.25 Å | 1 | 3.250 | 0.0000 | 0.0113 | 0.0699 | 3.250 to 3.250 | 0.0699 to 0.0699 |
| Se–O | 8 | 1.728 | 0.0149 | 0.0019 | 0.0024 | 1.608 to 1.969 | 0.0014 to 0.0052 |
| K–Br | 3 | 3.307 | 0.0030 | 0.0063 | 0.0303 | 3.253 to 3.382 | 0.0256 to 0.0392 |
| Se–Br | 5 | 2.375 | 0.0016 | 0.0017 | 0.0035 | 2.337 to 2.445 | 0.0026 to 0.0048 |

The atoms' vibrations in S4, where β is the reduced partition function ratio for a nominal isotope one unit heavier than the element's mean mass
| Element | Kinetic energy at 300 K (meV) | Mean force constant (N/m) | 1000 ln β per mass unit at 300 K | At 600 K |
| --- | --- | --- | --- | --- |
| N | 69.36 | 772 | 78.83 | 31.13 |
| O | 54.77 | 245 | 36.39 | 10.40 |
| K | 39.84 | 33 | 1.03 | 0.26 |
| Se | 42.40 | 254 | 1.75 | 0.47 |
| Br | 39.73 | 61 | 0.45 | 0.12 |

Limits and warnings
The motion is harmonic, so the peaks are symmetric. These values have no error bar of their own. In a shaken cell the potential's harmonic forces are 0.92 times r²SCAN+rVV10's, and σ² goes as the inverse square root of that ratio when cold and as its inverse when hot.
With the force constants interpolated between the supercell's own wave vectors, S4 has imaginary modes down to 0.11i THz, which are left out of any sum that meets them. At q = (0, −1/10, −1/5) in the conventional cell's reciprocal axes, interpolation gives 0.11i THz, and a supercell that holds that wave vector gives 0.10 THz. So that mode is an artefact of the interpolation.
In S4 101% of the rms force at 100 K isn't harmonic, so its values at that temperature and above are rough.
No separate long-range electric term is added to the phonons, so the splitting of longitudinal from transverse optical modes is missing at Γ and rough near it.

Wall time and hardware
The phonons, the pair distributions and the neutron spectra together, in the learned potential, for S4 (32 atoms in the cell): 30 s on one H100 and 20 CPU cores, both shared with up to five other calculations.
